# Phonons of PbF2 in DFT: Na4MnSiPt2Pb4CSeF36

Calculated with VASP (r²SCAN+rVV10) and phonopy.

## The displacements

| Run | Atom | Displacement (Å) | Energy above the undisplaced cell (meV) | Restoring force over displacement (eV/Å²) | Electronic steps |
| --- | --- | --- | --- | --- | --- |
| 1 | F 1 | 0.0119 0.0073 0.0143 | 0.74 | 3.279 | 9 |
| 2 | F 1 | 0.0119 −0.0073 −0.0143 | 0.42 | 2.010 | 9 |
| 3 | F 1 | 0.0000 0.0200 0.0000 | 0.34 | 2.062 | 9 |
| 4 | F 25 | 0.0119 0.0073 0.0143 | 0.86 | 4.041 | 11 |
| 5 | F 25 | 0.0119 −0.0073 −0.0143 | 0.70 | 3.564 | 10 |
| 6 | F 25 | 0.0000 0.0200 0.0000 | 1.03 | 4.322 | 9 |
| 7 | Pb 49 | 0.0119 0.0073 0.0143 | 1.50 | 6.245 | 9 |
| 8 | Pb 49 | 0.0119 −0.0073 −0.0143 | 1.24 | 6.789 | 9 |
| 9 | Pb 49 | 0.0000 0.0200 0.0000 | 1.40 | 6.509 | 10 |
| 10 | F 1 | −0.0119 −0.0073 −0.0143 | 0.65 | 3.549 | 9 |
| 11 | F 1 | −0.0119 0.0073 0.0143 | 0.38 | 1.882 | 9 |
| 12 | F 1 | 0.0000 −0.0200 0.0000 | 0.53 | 2.144 | 10 |
| 13 | F 25 | −0.0119 −0.0073 −0.0143 | 0.76 | 3.950 | 11 |
| 14 | F 25 | −0.0119 0.0073 0.0143 | 0.75 | 3.517 | 9 |
| 15 | F 25 | 0.0000 −0.0200 0.0000 | 0.74 | 4.399 | 10 |
| 16 | Pb 49 | −0.0119 −0.0073 −0.0143 | 0.99 | 6.090 | 9 |
| 17 | Pb 49 | −0.0119 0.0073 0.0143 | 1.50 | 6.865 | 9 |
| 18 | Pb 49 | 0.0000 −0.0200 0.0000 | 1.23 | 6.547 | 10 |

## The run that the report quotes

```
DAV:   4    -0.165471766063E+04   -0.79428E-02   -0.10389E-01  1424   0.179E+00    0.724E-01
DAV:   5    -0.165470686647E+04    0.10794E-01   -0.36626E-02  1352   0.888E-01    0.756E-02
DAV:   6    -0.165470699310E+04   -0.12664E-03   -0.24581E-03  1512   0.168E-01    0.335E-02
DAV:   7    -0.165470701807E+04   -0.24965E-04   -0.90811E-05  1360   0.561E-02    0.202E-02
DAV:   8    -0.165470702286E+04   -0.47870E-05   -0.19021E-05  1000   0.310E-02    0.434E-03
DAV:   9    -0.165470702503E+04   -0.21764E-05   -0.94976E-06   808   0.150E-02    0.382E-03
DAV:  10    -0.165470702708E+04   -0.20477E-05   -0.15227E-06   608   0.110E-02
   1 F= -.16547070E+04 E0= -.16547070E+04  d E =-.127095E-30
```

```
  FREE ENERGIE OF THE ION-ELECTRON SYSTEM (eV)
  ---------------------------------------------------
  free  energy   TOTEN  =     -1654.70702708 eV

  energy  without entropy=    -1654.70702708  energy(sigma->0) =    -1654.70702708
 POSITION                                       TOTAL-FORCE (eV/Angst)
 -----------------------------------------------------------------------------------
      9.34036      8.69418     -2.60859        -0.003673     -0.009596     -0.003159
      9.34036      4.83010     -2.60859        -0.007508      0.009475     -0.007221
      9.34036      0.96602     -2.60859        -0.000069      0.008688      0.000253
      2.98291      8.69418     -2.60859        -0.003749      0.000386     -0.002555
      2.98291      4.83010     -2.60859        -0.002351      0.008321     -0.004538
      2.98291      0.96602     -2.60859        -0.004833      0.005977     -0.003060
      3.37454      2.89806      2.60859         0.009908     -0.007349      0.006215
      3.37454     10.62623      2.60859        -0.001630     -0.009024      0.000725
      3.37454      6.76214      2.60859         0.003594      0.004138      0.002989
      9.73199      2.89806      2.60859         0.001969     -0.005666      0.001368
      9.73199     10.62623      2.60859         0.005551     -0.006066      0.005894
      9.73199      6.76214      2.60859         0.003411     -0.003198      0.002833
      6.16164     12.55827      6.41737        -0.003795     -0.005700      0.005738
      6.16164      8.69418      6.41737        -0.004078     -0.001778      0.002394
      6.16164      4.83010      6.41737        -0.002791     -0.005741      0.005168
      6.16164      8.69418     -1.20018        -0.004735     -0.009362      0.006146
      6.16164      4.83010     -1.20018        -0.001355     -0.001722      0.000657
      6.16164      0.96602     -1.20018        -0.004520     -0.002244      0.006624
      6.55327     -0.96602     -6.41737        -0.003241      0.006032     -0.015415
      6.55327      6.76214     -6.41737         0.009942      0.004982      0.007003
      6.55327      2.89806     -6.41737         0.003721      0.009380     -0.004908
      6.55327      2.89806      1.20018         0.003941      0.003664     -0.004960
      6.55327     10.62623      1.20018         0.000712      0.002678     -0.001065
      6.55327      6.76214      1.20018         0.005881      0.006965     -0.007269
     10.42957     10.62623     -0.48016         0.001250     -0.009752      0.004133
     10.42957      6.76214     -0.48016        -0.002102     -0.004391     -0.001635
     10.42957      2.89806     -0.48016        -0.001438     -0.007966      0.001159
      4.07211     10.62623     -0.48016        -0.002716     -0.009483      0.004179
      4.07211      6.76214     -0.48016        -0.000470     -0.004283     -0.001226
      4.07211      2.89806     -0.48016         0.001265     -0.008208      0.000673
      2.28534      0.96602      0.48016         0.000433     -0.000978     -0.001478
      2.28534      8.69418      0.48016         0.000049      0.008867      0.003978
      2.28534      4.83010      0.48016         0.001747      0.010120     -0.006302
      8.64279      0.96602      0.48016         0.001162      0.010027      0.000065
      8.64279      8.69418      0.48016         0.001951      0.001374     -0.000512
      8.64279      4.83010      0.48016        -0.001160      0.010599     -0.003100
      7.25084     -0.96602     -3.32862         0.002010     -0.011811     -0.011327
      7.25084      6.76214     -3.32862        -0.004979     -0.014738      0.011148
      7.25084      2.89806     -3.32862        -0.000624      0.018753     -0.001674
      7.25084      2.89806      4.28893         0.002120      0.007004     -0.000732
      7.25084     10.62623      4.28893        -0.003163      0.006627     -0.000342
      7.25084      6.76214      4.28893        -0.001272      0.008207     -0.003232
      5.46406     12.55827      3.32862         0.000914     -0.012715      0.001855
      5.46406      8.69418      3.32862        -0.000864     -0.004234      0.000330
      5.46406      4.83010      3.32862         0.002432     -0.004644      0.001722
      5.46406      8.69418     -4.28893         0.000528     -0.019238      0.001980
      5.46406      4.83010     -4.28893         0.006089     -0.003117      0.000433
      5.46406      0.96602     -4.28893        -0.004490     -0.003965      0.001878
      7.97643      8.67418     -4.63329        -0.003913      0.126600     -0.013025
      7.97643      4.83010     -4.63329        -0.004629     -0.049306     -0.014234
      7.97643      0.96602     -4.63329        -0.004973     -0.048637     -0.006549
      7.97643     12.55827      2.98426        -0.004876     -0.001537     -0.012195
      7.97643      8.69418      2.98426        -0.004613     -0.005855     -0.010475
      7.97643      4.83010      2.98426        -0.005065     -0.005639     -0.009097
      4.73847      2.89806      4.63329        -0.011792      0.006380     -0.003735
      4.73847     10.62623      4.63329         0.021050      0.005673      0.024015
      4.73847      6.76214      4.63329         0.005337     -0.002854      0.011620
      4.73847     -0.96602     -2.98426         0.026070      0.006806      0.003948
      4.73847      6.76214     -2.98426        -0.015997      0.006133      0.015756
      4.73847      2.89806     -2.98426         0.004404     -0.002474      0.012075
      4.79771      0.96602      0.82452        -0.003621      0.016194      0.008878
      4.79771      8.69418      0.82452         0.000652      0.000947      0.005500
      4.79771      4.83010      0.82452        -0.010492     -0.002943      0.017283
     11.15516      0.96602      0.82452        -0.005249      0.016211      0.009071
     11.15516      8.69418      0.82452        -0.009884      0.001220      0.006736
     11.15516      4.83010      0.82452         0.001877     -0.003025      0.016046
      7.91720     10.62623     -0.82452         0.001844     -0.001432     -0.030211
      7.91720      6.76214     -0.82452         0.007076     -0.003934      0.008285
      7.91720      2.89806     -0.82452         0.004324     -0.009273     -0.009801
      1.55974     10.62623     -0.82452         0.007031     -0.001022     -0.024408
      1.55974      6.76214     -0.82452         0.004461     -0.009448     -0.009203
      1.55974      2.89806     -0.82452         0.002001     -0.004077      0.001889
 -----------------------------------------------------------------------------------
    total drift:                                0.000336     -0.000046     -0.000207
```

## Frequencies at the wave vectors that the supercell holds, in THz

(0.000, 0.500, 0.500): 1.13 1.13 1.25 1.25 1.43 1.43 1.68 1.68 2.73 2.73 2.90 2.90 3.84 3.84 3.89 3.89 4.34 4.34 4.85 4.85 5.60 5.60 6.52 6.52 6.55 6.55 6.93 6.93 7.26 7.26 7.94 7.94 9.98 9.98 10.25 10.25

(−0.333, 0.000, 0.333): 1.22 1.30 1.60 1.60 1.98 2.23 2.44 2.57 2.57 2.86 3.15 3.28 3.67 3.75 4.20 4.31 4.40 4.48 4.98 5.02 5.40 5.50 5.61 5.88 6.25 6.34 6.41 6.51 6.54 6.58 6.98 7.11 9.12 9.33 10.30 10.35

(0.333, 0.500, 0.167): 1.28 1.28 1.56 1.56 1.73 1.73 2.17 2.17 2.68 2.68 2.93 2.93 3.37 3.37 3.92 3.92 4.25 4.25 4.64 4.64 5.18 5.18 5.78 5.78 6.11 6.11 6.74 6.74 6.92 6.92 7.20 7.20 9.80 9.80 9.95 9.95

Further known sources of error: the phonons' missing dipole–dipole term.
